# Searches of neighbouring compositions: BaTi12Zn4

DFT here is VASP in r²SCAN+rVV10. “The potential” is a learned interatomic potential.

Ba2Ti12Zn7, as DFT relaxed it:
Pm; a 4.228, b 4.198, c 47.398, α 90.0, β 92.5, γ 90.0
Ba 1a 0.249 0.000 0.493
Ba 1a 0.172 0.000 0.344
Ba 1b 0.712 0.500 0.420
Ba 1b 0.786 0.500 0.568
Ti 1b 0.431 0.500 0.860
Ti 1b 0.950 0.500 0.899
Ti 1b 0.987 0.500 0.973
Ti 1b 0.506 0.500 0.012
Ti 1b 0.543 0.500 0.086
Ti 1b 0.063 0.500 0.125
Ti 1b 0.100 0.500 0.199
Ti 1b 0.620 0.500 0.239
Ti 1b 0.141 0.500 0.280
Ti 1b 0.838 0.500 0.674
Ti 1b 0.875 0.500 0.748
Ti 1b 0.394 0.500 0.787
Ti 1a 0.931 0.000 0.860
Ti 1a 0.450 0.000 0.899
Ti 1a 0.487 0.000 0.973
Ti 1a 0.007 0.000 0.012
Ti 1a 0.043 0.000 0.086
Ti 1a 0.563 0.000 0.125
Ti 1a 0.600 0.000 0.199
Ti 1a 0.120 0.000 0.238
Ti 1a 0.818 0.000 0.634
Ti 1a 0.338 0.000 0.673
Ti 1a 0.375 0.000 0.747
Ti 1a 0.894 0.000 0.786
Zn 1b 0.913 0.500 0.823
Zn 1b 0.469 0.500 0.936
Zn 1b 0.025 0.500 0.049
Zn 1b 0.581 0.500 0.162
Zn 1b 0.656 0.500 0.312
Zn 1b 0.319 0.500 0.635
Zn 1a 0.302 0.000 0.601
Zn 1b 0.356 0.500 0.710
Zn 1a 0.413 0.000 0.823
Zn 1a 0.969 0.000 0.936
Zn 1a 0.525 0.000 0.049
Zn 1a 0.081 0.000 0.162
Zn 1a 0.640 0.000 0.278
Zn 1a 0.856 0.000 0.710
Ba has 12 or 16 neighbours at 3.35–4.67 Å; Ti has 8 or 12 neighbours at 2.58–3.73 Å; Zn has 8 or 12 neighbours at 2.58–3.79 Å.

The relaxation of Ba2Ti12Zn7 on the coarser k-mesh, printed by the script:
step   energy/eV  volume/Å³  force/(eV/Å)  pressure/GPa  cycles
   1  -591.30302    848.799        0.3787        -1.995      53
   2  -591.30299    848.799        0.3787        -2.001      33
   3  -591.38255    831.934         0.358        -0.755      20
   4  -591.45987    831.596        0.0875        -0.242      19
   5  -591.48427    833.603         0.044         0.043      19
   6  -591.49488    836.605        0.0177         0.172      19
   7  -591.49884    840.528        0.0125         0.111      19

VASP's OSZICAR for Ba2Ti12Zn7, on the final 8×8×1 k-mesh:
       N       E                     dE             d eps       ncg     rms          rms(c)
DAV:   1    -0.909440991784E+03   -0.90944E+03   -0.42355E+02 27465   0.147E+02    0.684E+01
DAV:   2    -0.133853071680E+04   -0.42909E+03   -0.35717E+03 27000   0.314E+02    0.104E+02
DAV:   3    -0.647888521834E+03    0.69064E+03   -0.89521E+02 27765   0.256E+02    0.505E+01
DAV:   4    -0.610130800950E+03    0.37758E+02   -0.26522E+02 29100   0.700E+01    0.312E+01
DAV:   5    -0.589631410751E+03    0.20499E+02   -0.10769E+02 27345   0.481E+01    0.162E+01
DAV:   6    -0.594086010168E+03   -0.44546E+01   -0.97003E+01 27195   0.390E+01    0.210E+01
DAV:   7    -0.588833871411E+03    0.52521E+01   -0.59892E+01 27045   0.331E+01    0.146E+01
DAV:   8    -0.589151019820E+03   -0.31715E+00   -0.47786E+01 27915   0.223E+01    0.845E+00
DAV:   9    -0.589934913288E+03   -0.78389E+00   -0.20146E+01 27840   0.149E+01    0.614E+00
DAV:  10    -0.590387792409E+03   -0.45288E+00   -0.12380E+01 27825   0.820E+00    0.418E+00
DAV:  11    -0.590740514090E+03   -0.35272E+00   -0.80080E+00 26550   0.772E+00    0.282E+00
DAV:  12    -0.591065266664E+03   -0.32475E+00   -0.43097E+00 26850   0.494E+00    0.230E+00
DAV:  13    -0.591310599331E+03   -0.24533E+00   -0.35592E+00 24630   0.560E+00    0.221E+00
DAV:  14    -0.591400347800E+03   -0.89748E-01   -0.19410E+00 28050   0.456E+00    0.110E+00
DAV:  15    -0.591481803004E+03   -0.81455E-01   -0.10148E+00 27360   0.308E+00    0.790E-01
DAV:  16    -0.591526471709E+03   -0.44669E-01   -0.61799E-01 26205   0.204E+00    0.511E-01
DAV:  17    -0.591555266083E+03   -0.28794E-01   -0.36896E-01 27225   0.146E+00    0.390E-01
DAV:  18    -0.591569537758E+03   -0.14272E-01   -0.17031E-01 26280   0.106E+00    0.251E-01
DAV:  19    -0.591579310749E+03   -0.97730E-02   -0.96218E-02 26310   0.711E-01    0.242E-01
DAV:  20    -0.591583648157E+03   -0.43374E-02   -0.60055E-02 27240   0.555E-01    0.117E-01
DAV:  21    -0.591587094155E+03   -0.34460E-02   -0.34227E-02 26895   0.381E-01    0.100E-01
DAV:  22    -0.591588815073E+03   -0.17209E-02   -0.19053E-02 25035   0.246E-01    0.844E-02
DAV:  23    -0.591589878044E+03   -0.10630E-02   -0.11200E-02 21915   0.188E-01    0.635E-02
DAV:  24    -0.591590498927E+03   -0.62088E-03   -0.80041E-03 21510   0.188E-01    0.508E-02
DAV:  25    -0.591590864226E+03   -0.36530E-03   -0.42317E-03 21540   0.158E-01    0.195E-02
DAV:  26    -0.591591104426E+03   -0.24020E-03   -0.24016E-03 14955   0.900E-02    0.145E-02
DAV:  27    -0.591591248005E+03   -0.14358E-03   -0.14472E-03 14655   0.638E-02    0.712E-03
DAV:  28    -0.591591334574E+03   -0.86569E-04   -0.87769E-04 14205   0.498E-02    0.481E-03
DAV:  29    -0.591591388114E+03   -0.53540E-04   -0.53517E-04 14115   0.383E-02    0.296E-03
DAV:  30    -0.591591421058E+03   -0.32944E-04   -0.32824E-04 14070   0.318E-02    0.430E-03
DAV:  31    -0.591591441976E+03   -0.20918E-04   -0.20068E-04 13695   0.252E-02    0.390E-03
DAV:  32    -0.591591454496E+03   -0.12520E-04   -0.12394E-04 13530   0.217E-02
   1 F= -.59159145E+03 E0= -.59148983E+03  d E =-.203241E+00

Ba2Ti8Zn5, as DFT relaxed it:
Pm; a 4.185, b 4.185, c 37.381, α 90.0, β 93.2, γ 90.0
Ba 1b 0.194 0.500 0.728
Ba 1a 0.795 0.000 0.931
Ba 1a 0.641 0.000 0.627
Ba 1b 0.244 0.500 0.828
Ti 1b 0.841 0.500 0.024
Ti 1b 0.080 0.500 0.510
Ti 1a 0.055 0.000 0.459
Ti 1a 0.008 0.000 0.364
Ti 1b 0.983 0.500 0.314
Ti 1b 0.937 0.500 0.219
Ti 1a 0.912 0.000 0.169
Ti 1a 0.865 0.000 0.074
Ti 1a 0.341 0.000 0.024
Ti 1a 0.579 0.000 0.509
Ti 1b 0.555 0.500 0.459
Ti 1b 0.508 0.500 0.364
Ti 1a 0.483 0.000 0.314
Ti 1a 0.437 0.000 0.219
Ti 1b 0.412 0.500 0.169
Ti 1b 0.365 0.500 0.074
Zn 1b 0.318 0.500 0.976
Zn 1a 0.103 0.000 0.557
Zn 1b 0.032 0.500 0.412
Zn 1a 0.960 0.000 0.266
Zn 1b 0.889 0.500 0.121
Zn 1a 0.719 0.000 0.778
Zn 1b 0.602 0.500 0.557
Zn 1a 0.532 0.000 0.412
Zn 1b 0.460 0.500 0.266
Zn 1a 0.389 0.000 0.121
Ba has 9 to 16 neighbours at 3.35–4.84 Å; Ti has 10 or 12 neighbours at 2.73–2.96 Å; Zn has 6 or 8 neighbours at 2.73–3.51 Å.

The relaxation of Ba2Ti8Zn5 on the coarser k-mesh, printed by the script:
step   energy/eV  volume/Å³  force/(eV/Å)  pressure/GPa  cycles
   1  -436.09364    656.871        0.2273        -1.568      32
   2  -436.10028     643.82        0.2217        -0.659      20
   3  -436.18051    647.993        0.1208        -0.395      21
   4  -436.22009    652.266        0.0474        -0.142      21
   5  -436.22678    653.257        0.0117         0.092      18
   6  -436.23634    653.257        0.0857         0.026      43
   7   -436.2053    666.408        0.0982        -0.841      20
   8   -436.2459    653.763        0.0205         0.023      21

VASP's OSZICAR for Ba2Ti8Zn5, on the final 8×8×1 k-mesh:
       N       E                     dE             d eps       ncg     rms          rms(c)
DAV:   1    -0.550532184413E+03   -0.55053E+03   -0.16535E+02 19020   0.101E+02    0.470E+01
DAV:   2    -0.809530718782E+03   -0.25900E+03   -0.14128E+03 19970   0.207E+02    0.726E+01
DAV:   3    -0.490010206599E+03    0.31952E+03   -0.44938E+02 19905   0.156E+02    0.514E+01
DAV:   4    -0.443991021733E+03    0.46019E+02   -0.16330E+02 20960   0.563E+01    0.234E+01
DAV:   5    -0.436582010589E+03    0.74090E+01   -0.63436E+01 19670   0.334E+01    0.134E+01
DAV:   6    -0.436274488901E+03    0.30752E+00   -0.19672E+01 20760   0.225E+01    0.949E+00
DAV:   7    -0.434812080624E+03    0.14624E+01   -0.18364E+01 18920   0.189E+01    0.412E+00
DAV:   8    -0.435511355393E+03   -0.69927E+00   -0.97869E+00 20580   0.157E+01    0.367E+00
DAV:   9    -0.435673618035E+03   -0.16226E+00   -0.55380E+00 19590   0.917E+00    0.149E+00
DAV:  10    -0.435968195676E+03   -0.29458E+00   -0.28384E+00 19570   0.445E+00    0.160E+00
DAV:  11    -0.436076411125E+03   -0.10822E+00   -0.17483E+00 18570   0.463E+00    0.752E-01
DAV:  12    -0.436186951931E+03   -0.11054E+00   -0.91341E-01 20130   0.262E+00    0.108E+00
DAV:  13    -0.436235288396E+03   -0.48336E-01   -0.65723E-01 19200   0.195E+00    0.768E-01
DAV:  14    -0.436263434754E+03   -0.28146E-01   -0.45452E-01 19080   0.174E+00    0.285E-01
DAV:  15    -0.436284827952E+03   -0.21393E-01   -0.22208E-01 20240   0.124E+00    0.204E-01
DAV:  16    -0.436296139623E+03   -0.11312E-01   -0.11585E-01 19620   0.734E-01    0.173E-01
DAV:  17    -0.436302117166E+03   -0.59775E-02   -0.66296E-02 18940   0.542E-01    0.999E-02
DAV:  18    -0.436305701045E+03   -0.35839E-02   -0.37514E-02 19250   0.379E-01    0.564E-02
DAV:  19    -0.436307721699E+03   -0.20207E-02   -0.20386E-02 16430   0.299E-01    0.317E-02
DAV:  20    -0.436308886915E+03   -0.11652E-02   -0.11655E-02 13510   0.158E-01    0.238E-02
DAV:  21    -0.436309583734E+03   -0.69682E-03   -0.70430E-03 11040   0.126E-01    0.145E-02
DAV:  22    -0.436310004186E+03   -0.42045E-03   -0.41316E-03 11770   0.925E-02    0.106E-02
DAV:  23    -0.436310267437E+03   -0.26325E-03   -0.25692E-03 10470   0.704E-02    0.621E-03
DAV:  24    -0.436310429107E+03   -0.16167E-03   -0.15760E-03 10220   0.519E-02    0.384E-03
DAV:  25    -0.436310529115E+03   -0.10001E-03   -0.98274E-04 10110   0.428E-02    0.281E-03
DAV:  26    -0.436310590841E+03   -0.61726E-04   -0.60984E-04  9950   0.348E-02    0.141E-03
DAV:  27    -0.436310628501E+03   -0.37660E-04   -0.37680E-04  9710   0.313E-02    0.164E-03
DAV:  28    -0.436310652394E+03   -0.23894E-04   -0.23637E-04  9470   0.238E-02    0.118E-03
DAV:  29    -0.436310666877E+03   -0.14483E-04   -0.14384E-04  9350   0.191E-02    0.804E-04
DAV:  30    -0.436310675849E+03   -0.89718E-05   -0.88900E-05  9190   0.175E-02
   1 F= -.43631068E+03 E0= -.43624589E+03  d E =-.129567E+00

Ba2Ti4Zn3, as DFT relaxed it:
Amm2; a 4.244, b 4.250, c 51.380, α 90.0, β 90.0, γ 90.0
Ba 2b 0.500 0.500 0.453
Ba 2b 0.500 0.000 0.091
Ba 2a 0.000 0.500 0.024
Ba 2a 0.000 0.500 0.160
Ti 2a 0.000 0.000 0.352
Ti 2b 0.500 0.000 0.388
Ti 2b 0.500 0.000 0.250
Ti 2a 0.000 0.000 0.285
Ti 2b 0.500 0.500 0.352
Ti 2a 0.000 0.500 0.388
Ti 2a 0.000 0.500 0.250
Ti 2b 0.500 0.500 0.285
Zn 2a 0.000 0.000 0.422
Zn 2a 0.000 0.500 0.319
Zn 2a 0.000 0.000 0.216
Zn 2b 0.500 0.000 0.190
Zn 2b 0.500 0.000 0.319
Zn 2b 0.500 0.500 0.216
Ba has 12 or 16 neighbours at 3.36–4.73 Å; Ti has 10 or 12 neighbours at 2.73–3.00 Å; Zn has 8 or 9 neighbours at 2.51–3.56 Å.

The relaxation of Ba2Ti4Zn3 on the coarser k-mesh, printed by the script:
step   energy/eV  volume/Å³  force/(eV/Å)  pressure/GPa  cycles
   1  -281.12016    459.574         0.282        -1.228      34
   2  -281.11953    450.443        0.2383        -0.726      22
   3  -281.18956    459.991        0.1837        -0.404      25
   4   -281.2056    459.743        0.0345         0.157      17
   5  -281.20633    461.313        0.0249          0.15      17
   6  -281.20593    463.357        0.0171          0.06      18

VASP's OSZICAR for Ba2Ti4Zn3, on the final 8×8×2 k-mesh:
       N       E                     dE             d eps       ncg     rms          rms(c)
DAV:   1    -0.325482404823E+03   -0.32548E+03   -0.72518E+01 20880   0.950E+01    0.305E+01
DAV:   2    -0.109163569526E+04   -0.76615E+03   -0.51880E+03 21816   0.479E+02    0.258E+02
DAV:   3    -0.588828745096E+03    0.50281E+03   -0.17986E+03 22512   0.299E+02    0.561E+01
DAV:   4    -0.275882891139E+03    0.31295E+03   -0.53997E+02 20512   0.196E+02    0.319E+01
DAV:   5    -0.263345800832E+03    0.12537E+02   -0.34308E+02 20768   0.121E+02    0.264E+01
DAV:   6    -0.282883920520E+03   -0.19538E+02   -0.17405E+02 22064   0.644E+01    0.244E+01
DAV:   7    -0.269891144006E+03    0.12993E+02   -0.12750E+02 21600   0.559E+01    0.148E+01
DAV:   8    -0.276393165021E+03   -0.65020E+01   -0.60077E+01 21848   0.336E+01    0.115E+01
DAV:   9    -0.279095606476E+03   -0.27024E+01   -0.28284E+01 21376   0.206E+01    0.902E+00
DAV:  10    -0.280096786890E+03   -0.10012E+01   -0.15619E+01 20840   0.154E+01    0.677E+00
DAV:  11    -0.280954877988E+03   -0.85809E+00   -0.82979E+00 20496   0.105E+01    0.558E+00
DAV:  12    -0.280925030892E+03    0.29847E-01   -0.46889E+00 20440   0.881E+00    0.377E+00
DAV:  13    -0.280998595374E+03   -0.73564E-01   -0.32993E+00 20968   0.768E+00    0.206E+00
DAV:  14    -0.281134615135E+03   -0.13602E+00   -0.19731E+00 21816   0.525E+00    0.183E+00
DAV:  15    -0.281227894990E+03   -0.93280E-01   -0.99386E-01 20664   0.323E+00    0.191E+00
DAV:  16    -0.281265575023E+03   -0.37680E-01   -0.47016E-01 21704   0.175E+00    0.195E+00
DAV:  17    -0.281317554156E+03   -0.51979E-01   -0.31803E-01 20464   0.147E+00    0.233E+00
DAV:  18    -0.281283443895E+03    0.34110E-01   -0.40412E-01 18840   0.414E+00    0.165E+00
DAV:  19    -0.281343160223E+03   -0.59716E-01   -0.41438E-01 20840   0.324E+00    0.222E+00
DAV:  20    -0.281332752214E+03    0.10408E-01   -0.12470E-01 20592   0.210E+00    0.214E+00
DAV:  21    -0.281286414421E+03    0.46338E-01   -0.47359E-02 21064   0.170E+00    0.157E+00
DAV:  22    -0.281276695217E+03    0.97192E-02   -0.83642E-02 20944   0.148E+00    0.114E+00
DAV:  23    -0.281286829514E+03   -0.10134E-01   -0.27451E-02 19520   0.149E+00    0.120E+00
DAV:  24    -0.281280723145E+03    0.61064E-02   -0.10704E-02 20152   0.704E-01    0.109E+00
DAV:  25    -0.281274799632E+03    0.59235E-02   -0.12717E-02 19288   0.795E-01    0.919E-01
DAV:  26    -0.281270609785E+03    0.41898E-02   -0.82415E-03 20024   0.639E-01    0.727E-01
DAV:  27    -0.281270272673E+03    0.33711E-03   -0.46115E-03 19592   0.355E-01    0.643E-01
DAV:  28    -0.281269640377E+03    0.63230E-03   -0.21033E-03 20208   0.367E-01    0.550E-01
DAV:  29    -0.281268251549E+03    0.13888E-02   -0.58883E-03 18048   0.694E-01    0.372E-01
DAV:  30    -0.281268248178E+03    0.33706E-05   -0.19368E-03 19680   0.263E-01    0.326E-01
DAV:  31    -0.281267948549E+03    0.29963E-03   -0.68129E-04 17096   0.292E-01    0.249E-01
DAV:  32    -0.281267663431E+03    0.28512E-03   -0.99130E-04 18840   0.417E-01    0.149E-01
DAV:  33    -0.281267667054E+03   -0.36228E-05   -0.59914E-04 19352   0.209E-01    0.123E-01
DAV:  34    -0.281267601287E+03    0.65767E-04   -0.16407E-04 17712   0.134E-01    0.913E-02
DAV:  35    -0.281267580403E+03    0.20885E-04   -0.72861E-05 15216   0.718E-02    0.886E-02
DAV:  36    -0.281267504615E+03    0.75788E-04   -0.17213E-04 15200   0.174E-01    0.382E-02
DAV:  37    -0.281267505692E+03   -0.10769E-05   -0.69650E-05 17968   0.655E-02    0.275E-02
DAV:  38    -0.281267503990E+03    0.17019E-05   -0.18248E-05 10632   0.317E-02
   1 F= -.28126750E+03 E0= -.28122384E+03  d E =-.873242E-01

Ba2Zn, as DFT relaxed it:
I4/mmm; a 4.111, b 4.111, c 15.111, α 90.0, β 90.0, γ 90.0
Ba 4e 0.000 0.000 0.625
Zn 2a 0.000 0.000 0.000
Ba has 9 neighbours at 3.47–4.11 Å; Zn has 8 neighbours at 3.47 Å.

The relaxation of Ba2Zn on the coarser k-mesh, printed by the script:
step  energy/eV  volume/Å³  force/(eV/Å)  pressure/GPa  cycles
   1  -63.62233    128.677        0.1302        -0.226       8
   2  -63.62083    126.121        0.1414         0.098      11
   3  -63.63036    127.698        0.0059         0.021      11

VASP's OSZICAR for Ba2Zn, on the final 8×8×5 k-mesh:
       N       E                     dE             d eps       ncg     rms          rms(c)
DAV:   1    -0.636435688363E+02   -0.63644E+02   -0.96939E-01  7834   0.779E+00    0.769E-01
DAV:   2    -0.636439076222E+02   -0.33879E-03   -0.10523E-01  9534   0.550E+00    0.520E-01
DAV:   3    -0.636437264549E+02    0.18117E-03   -0.78890E-03  9548   0.138E+00    0.326E-01
DAV:   4    -0.636440564159E+02   -0.32996E-03   -0.27179E-03  9636   0.376E-01    0.101E-01
DAV:   5    -0.636440287984E+02    0.27618E-04   -0.21971E-04  9574   0.144E-01    0.319E-02
DAV:   6    -0.636440620461E+02   -0.33248E-04   -0.61323E-05  8362   0.455E-02    0.212E-02
DAV:   7    -0.636440684065E+02   -0.63604E-05   -0.89042E-06  9212   0.267E-02    0.579E-03
DAV:   8    -0.636440684626E+02   -0.56081E-07   -0.31740E-06  8810   0.105E-02
   1 F= -.63644068E+02 E0= -.63636811E+02  d E =-.145152E-01

Ti5Zn3, as DFT relaxed it:
P4/mmm; a 3.009, b 3.009, c 13.892, α 90.0, β 90.0, γ 90.0
Ti 2g 0.000 0.000 0.245
Ti 2h 0.500 0.500 0.623
Ti 1a 0.000 0.000 0.000
Zn 2h 0.500 0.500 0.122
Zn 1b 0.000 0.000 0.500
Ti has 12 or 14 neighbours at 2.72–3.41 Å; Zn has 8 neighbours at 2.72–2.73 Å.

The relaxation of Ti5Zn3 on the coarser k-mesh, printed by the script:
step   energy/eV  volume/Å³  force/(eV/Å)  pressure/GPa  cycles
   1  -101.54425    127.405        0.1403        -1.525      24
   2  -101.57028    126.064        0.0597        -0.223      18
   3   -101.5721    125.751        0.0203         0.091      14

VASP's OSZICAR for Ti5Zn3, on the final 11×11×3 k-mesh:
       N       E                     dE             d eps       ncg     rms          rms(c)
DAV:   1    -0.104307491598E+03   -0.10431E+03   -0.97685E+00  9904   0.492E+01    0.871E+00
DAV:   2    -0.135598648227E+03   -0.31291E+02   -0.40939E+01 10120   0.792E+01    0.396E+01
DAV:   3    -0.998262499785E+02    0.35772E+02   -0.49884E+01 10096   0.879E+01    0.431E+00
DAV:   4    -0.101768435987E+03   -0.19422E+01   -0.47351E+00  9760   0.205E+01    0.296E+00
DAV:   5    -0.101750800963E+03    0.17635E-01   -0.77430E-01 10240   0.921E+00    0.293E+00
DAV:   6    -0.101626541725E+03    0.12426E+00   -0.33543E-01  9584   0.671E+00    0.158E+00
DAV:   7    -0.101581243567E+03    0.45298E-01   -0.33961E-01  9808   0.539E+00    0.378E-01
DAV:   8    -0.101585111040E+03   -0.38675E-02   -0.42658E-02  9840   0.305E+00    0.340E-01
DAV:   9    -0.101585408876E+03   -0.29784E-03   -0.96367E-03  9600   0.980E-01    0.248E-01
DAV:  10    -0.101584824896E+03    0.58398E-03   -0.80185E-03  9712   0.814E-01    0.530E-02
DAV:  11    -0.101584913067E+03   -0.88172E-04   -0.14669E-03 10584   0.501E-01    0.157E-02
DAV:  12    -0.101584943018E+03   -0.29951E-04   -0.28585E-04 10304   0.198E-01    0.176E-02
DAV:  13    -0.101584933985E+03    0.90327E-05   -0.78556E-05  8624   0.100E-01    0.523E-03
DAV:  14    -0.101584935974E+03   -0.19886E-05   -0.24157E-05  6312   0.476E-02    0.574E-03
DAV:  15    -0.101584936636E+03   -0.66191E-06   -0.67018E-06  5352   0.338E-02
   1 F= -.10158494E+03 E0= -.10156622E+03  d E =-.374432E-01

The lowest states of the two searches for BaTi2Zn, in the potential:
group   atoms  Å³/atom  meV/atom
I4mm       12    26.16       0.0
Cmc21      24    26.15       0.0
P4mm       12    26.16       0.1
P4mm       12    26.14       0.1
P1         48    27.77       4.9
P1         24    27.37       5.1
P4/mmm     24    26.23       5.6
P4/mmm     24    26.23       5.7
Pm         24    26.65       5.9
P1         48    27.36       9.9
P1         48    27.21      10.4
Pc         24    27.19      14.0

The lowest of them:
I4mm; a 4.108, b 4.108, c 37.205, α 90.0, β 90.0, γ 90.0
Ba 2a 0.000 0.000 0.892
Ba 2a 0.500 0.500 0.796
Ba 2a 0.500 0.500 0.692
Ti 2a 0.000 0.000 0.541
Ti 4b 0.500 0.000 0.987
Ti 4b 0.500 0.000 0.596
Ti 2a 0.500 0.500 0.542
Zn 2a 0.000 0.000 0.745
Zn 2a 0.000 0.000 0.646
Zn 2a 0.500 0.500 0.937
Ba has 13 or 16 neighbours at 3.36–4.58 Å; Ti has 10 or 12 neighbours at 2.78–2.90 Å; Zn has 8 neighbours at 2.78–3.51 Å.

The lowest states of the two searches for BaTi4Zn2, in the potential:
group   atoms  Å³/atom  meV/atom
P4/nmm     14    22.38       0.0
Cmcm       28    21.30      11.7
Cmcm       28    21.30      11.7
Pmmn       28    21.50      12.2
P21/m      28    21.49      12.2
Pmma       28    21.23      14.2
Pmc21      28    21.24      14.2
Cm         56    22.29      21.1
Pm         56    22.35      22.3
Pmm2       28    22.18      23.5
P1         56    22.14      23.6
Amm2       28    21.22      25.7

The lowest of them:
P21/m; a 4.174, b 4.173, c 17.986, α 90.0, β 90.0, γ 90.0
Ba 2e 0.249 0.250 0.099
Ti 2e 0.250 0.250 0.601
Ti 2e 0.251 0.750 0.707
Ti 2e 0.250 0.250 0.399
Ti 2e 0.751 0.250 0.707
Zn 2e 0.250 0.750 0.500
Zn 2e 0.749 0.750 0.189
Ba has 16 neighbours at 3.36–4.63 Å; Ti has 10 or 12 neighbours at 2.76–2.95 Å; Zn has 8 neighbours at 2.76–3.36 Å.

The lowest states of the two searches for BaTi6Zn3, in the potential:
group  atoms  Å³/atom  meV/atom
Cmc21     20    20.51       0.0
P21       20    20.51       0.0
Cm        20    20.41       6.8
Amm2      20    20.36       8.7
Amm2      20    20.37      10.1
Cm        20    20.41      12.6
P1        40    20.24      16.0
Amm2      20    20.41      23.1
Cm        20    20.49      25.9
Cm        20    20.45      27.3
Cm        20    20.45      28.3
Cm        20    20.52      30.6

The lowest of them:
Cmc21; a 4.620, b 36.516, c 4.862, α 90.0, β 90.0, γ 90.0
Ba 4a 0.500 0.711 0.257
Ti 4a 0.500 0.894 0.202
Ti 4a 0.000 0.980 0.815
Ti 4a 0.500 0.604 0.301
Ti 4a 0.500 0.938 0.685
Ti 4a 0.000 0.938 0.314
Ti 4a 0.500 0.979 0.181
Zn 4a 0.000 0.683 0.731
Zn 4a 0.000 0.642 0.200
Zn 4a 0.500 0.642 0.801
Ba has 18 neighbours at 3.35–4.86 Å; Ti has 12 neighbours at 2.71–3.94 Å; Zn has 8 or 9 neighbours at 2.71–3.86 Å.

The lowest states of the two searches for BaTi8Zn4, in the potential:
group  atoms  Å³/atom  meV/atom
P4mm      26    19.35       0.0
Cm        26    19.55       2.2
I4mm      26    19.34       3.0
P4mm      26    19.48       3.9
Pmm2      26    19.33       7.3
Pmm2      26    19.41       7.4
Pm        26    19.24       7.5
I4mm      52    19.76       8.4
Cm        26    19.42       9.1
Pmm2      26    19.34      10.6
I4mm      52    19.87      10.8
Pm        26    19.42      13.8

The lowest of them:
Pm; a 4.097, b 4.097, c 29.967, α 90.0, β 90.0, γ 90.0
Ba 1a 0.000 0.000 0.480
Ba 1b 0.501 0.500 0.359
Ti 1b 0.001 0.500 0.002
Ti 1b 0.501 0.500 0.069
Ti 1b 0.502 0.500 0.194
Ti 1b 0.000 0.500 0.599
Ti 1a 0.000 0.000 0.666
Ti 1b 0.000 0.500 0.735
Ti 1b 0.001 0.500 0.869
Ti 1a 0.501 0.000 0.002
Ti 1a 0.001 0.000 0.069
Ti 1a 0.002 0.000 0.194
Ti 1a 0.499 0.000 0.599
Ti 1b 0.500 0.500 0.667
Ti 1a 0.500 0.000 0.735
Ti 1b 0.500 0.500 0.804
Ti 1a 0.501 0.000 0.869
Ti 1b 0.501 0.500 0.933
Zn 1a 0.501 0.000 0.132
Zn 1a 0.502 0.000 0.257
Zn 1b 0.499 0.500 0.536
Zn 1a 0.000 0.000 0.802
Zn 1a 0.001 0.000 0.935
Zn 1b 0.001 0.500 0.132
Zn 1b 0.002 0.500 0.257
Zn 1a 0.002 0.000 0.307
Ba has 16 neighbours at 3.28–4.65 Å; Ti has 10 or 12 neighbours at 2.76–2.92 Å; Zn has 8 or 12 neighbours at 2.54–3.68 Å.

The lowest states of the two searches for BaTi10Zn5, in the potential:
group  atoms  Å³/atom  meV/atom
P1        64    18.98       0.0
P1        64    18.82       1.8
P1        64    18.98       2.1
P1        64    19.00       2.2
Pm        64    18.98       2.7
P1        64    18.92       3.0
Pm        64    18.82       4.9
Cm        64    19.03       5.6
Cm        64    18.72       6.3
Cm        64    18.73       6.4
Cm        64    18.71       6.5
Cm        64    18.75       6.8

The lowest of them:
P1; a 4.046, b 7.971, c 37.747, α 93.6, β 90.1, γ 90.0
Ba 0.997 0.460 0.762
Ba 0.992 0.773 0.860
Ba 0.498 0.955 0.764
Ba 0.490 0.276 0.866
Ti 0.995 0.844 0.102
Ti 0.497 0.620 0.211
Ti 0.493 0.821 0.939
Ti 0.998 0.638 0.266
Ti 0.498 0.889 0.265
Ti 0.994 0.578 0.046
Ti 0.997 0.874 0.212
Ti 0.495 0.593 0.103
Ti 0.999 0.670 0.368
Ti 0.496 0.859 0.158
Ti 0.499 0.920 0.368
Ti 0.002 0.965 0.525
Ti 0.503 0.746 0.636
Ti 0.501 0.950 0.470
Ti 0.003 0.761 0.692
Ti 0.001 0.700 0.470
Ti 0.493 0.565 0.991
Ti 0.004 0.994 0.633
Ti 0.502 0.716 0.524
Ti 0.992 0.542 0.939
Ti 0.503 0.981 0.580
Ti 0.995 0.342 0.102
Ti 0.497 0.128 0.212
Ti 0.494 0.830 0.048
Ti 0.998 0.141 0.266
Ti 0.498 0.390 0.265
Ti 0.993 0.821 0.991
Ti 0.495 0.095 0.107
Ti 0.999 0.170 0.368
Ti 0.496 0.359 0.157
Ti 0.499 0.420 0.368
Ti 0.002 0.467 0.525
Ti 0.503 0.251 0.632
Ti 0.501 0.450 0.470
Ti 0.001 0.200 0.470
Ti 0.003 0.503 0.635
Ti 0.502 0.216 0.525
Ti 0.993 0.298 0.995
Ti 0.503 0.484 0.581
Ti 0.494 0.325 0.048
Zn 0.000 0.935 0.418
Zn 0.498 0.654 0.317
Zn 0.500 0.685 0.418
Zn 0.998 0.905 0.317
Zn 0.996 0.607 0.157
Zn 0.992 0.066 0.934
Zn 0.505 0.021 0.682
Zn 0.493 0.274 0.948
Zn 0.003 0.731 0.580
Zn 0.000 0.434 0.418
Zn 0.498 0.156 0.317
Zn 0.500 0.184 0.418
Zn 0.997 0.374 0.211
Zn 0.998 0.405 0.317
Zn 0.996 0.111 0.158
Zn 0.994 0.075 0.050
Zn 0.005 0.252 0.683
Zn 0.502 0.510 0.688
Zn 0.493 0.060 0.997
Zn 0.003 0.233 0.580
Ba has 12 or 13 neighbours at 3.11–4.75 Å; Ti has 10 to 12 neighbours at 2.67–3.93 Å; Zn has 7 to 12 neighbours at 2.59–3.75 Å.

The lowest states of the two searches for BaTi16Zn8, in the potential:
group  atoms  Å³/atom  meV/atom
Imm2      50    17.87       0.0
I4mm      50    17.91       2.5
Cm        50    17.85       4.2
Imm2      50    17.93       4.7
Imm2      50    17.85       7.8
Imm2      50    17.91       8.6
Pc        50    18.08      39.2
Pm        50    17.73      41.2
P1        50    18.10      42.2
P1        50    18.10      42.3
P1        50    18.09      44.9
P1        50    18.11      45.4

The lowest of them:
Imm2; a 4.082, b 4.084, c 107.185, α 90.0, β 90.0, γ 90.0
Ba 2b 0.000 0.500 0.289
Ba 2b 0.500 0.000 0.255
Ti 2b 0.500 0.000 0.170
Ti 2a 0.500 0.500 0.078
Ti 2b 0.500 0.000 0.486
Ti 2a 0.000 0.000 0.433
Ti 2b 0.500 0.000 0.208
Ti 2b 0.000 0.500 0.132
Ti 2a 0.000 0.000 0.040
Ti 2a 0.500 0.500 0.357
Ti 2b 0.000 0.500 0.097
Ti 2a 0.000 0.000 0.005
Ti 2b 0.500 0.000 0.414
Ti 2a 0.000 0.000 0.190
Ti 2a 0.500 0.500 0.151
Ti 2b 0.500 0.000 0.376
Ti 2b 0.000 0.500 0.170
Ti 2a 0.000 0.000 0.078
Ti 2b 0.000 0.500 0.486
Ti 2a 0.000 0.000 0.395
Ti 2a 0.500 0.500 0.433
Ti 2b 0.500 0.000 0.338
Ti 2b 0.000 0.500 0.208
Ti 2b 0.500 0.000 0.132
Ti 2a 0.500 0.500 0.040
Ti 2b 0.000 0.500 0.452
Ti 2a 0.000 0.000 0.358
Ti 2b 0.500 0.000 0.096
Ti 2a 0.500 0.500 0.005
Ti 2b 0.000 0.500 0.414
Ti 2a 0.500 0.500 0.320
Ti 2a 0.000 0.000 0.151
Ti 2b 0.500 0.000 0.058
Ti 2b 0.000 0.500 0.376
Zn 2a 0.500 0.500 0.395
Zn 2a 0.500 0.500 0.114
Zn 2b 0.000 0.500 0.023
Zn 2b 0.000 0.500 0.338
Zn 2b 0.500 0.000 0.452
Zn 2a 0.500 0.500 0.226
Zn 2a 0.000 0.000 0.320
Zn 2b 0.000 0.500 0.059
Zn 2a 0.500 0.500 0.468
Zn 2b 0.500 0.000 0.305
Zn 2a 0.000 0.000 0.114
Zn 2b 0.500 0.000 0.023
Zn 2a 0.000 0.000 0.226
Zn 2a 0.500 0.500 0.189
Zn 2a 0.000 0.000 0.468
Zn 2b 0.000 0.500 0.240
Ba has 14 or 16 neighbours at 3.28–4.72 Å; Ti has 12 neighbours at 2.63–3.87 Å; Zn has 8 or 12 neighbours at 2.55–3.90 Å.

The lowest states of the two searches for Ba2Ti4Zn3, in the potential:
group   atoms  Å³/atom  meV/atom
Amm2       18    25.53       0.0
Pm         18    24.76      12.8
I4/mmm     18    24.65      12.9
Amm2       18    25.38      17.6
Ama2       36    25.41      20.4
Amm2       18    25.43      20.5
Amm2       18    25.12      46.1
Pm         18    23.98      54.0
Cm         18    24.88      57.9
Pm         18    25.36      58.4
Pm         18    25.42      59.9
P21/m      18    24.71      62.9

The lowest of them:
Amm2; a 4.285, b 4.285, c 50.051, α 90.0, β 90.0, γ 90.0
Ba 2b 0.500 0.000 0.043
Ba 2b 0.500 0.500 0.410
Ba 2a 0.000 0.000 0.475
Ba 2a 0.000 0.000 0.343
Ti 2a 0.000 0.500 0.146
Ti 2b 0.500 0.500 0.109
Ti 2b 0.500 0.500 0.252
Ti 2a 0.000 0.500 0.215
Ti 2b 0.500 0.000 0.146
Ti 2a 0.000 0.000 0.109
Ti 2a 0.000 0.000 0.252
Ti 2b 0.500 0.000 0.215
Zn 2a 0.000 0.500 0.073
Zn 2a 0.000 0.000 0.181
Zn 2a 0.000 0.500 0.288
Zn 2b 0.500 0.500 0.316
Zn 2b 0.500 0.500 0.181
Zn 2b 0.500 0.000 0.288
Ba has 12 or 16 neighbours at 3.33–4.54 Å; Ti has 12 neighbours at 2.75–3.94 Å; Zn has 8 or 9 neighbours at 2.56–3.52 Å.

The lowest states of the two searches for Ba2Ti8Zn5, in the potential:
group  atoms  Å³/atom  meV/atom
Pm        30    21.90       0.0
Cm        30    21.84       3.0
P1        30    21.85       3.8
Amm2      30    21.83       3.9
Amm2      30    21.68       6.3
P1        60    21.30      13.6
Cm        30    21.52      67.0
P1        30    21.89      69.0
Pm        30    21.30      69.6
Cm        30    21.18      70.7
Cm        30    21.59      71.7
Pm        30    21.71      72.2

The lowest of them:
Pm; a 4.211, b 4.211, c 37.103, α 90.0, β 93.2, γ 90.0
Ba 1b 0.193 0.500 0.729
Ba 1a 0.794 0.000 0.926
Ba 1a 0.642 0.000 0.633
Ba 1b 0.245 0.500 0.831
Ti 1b 0.839 0.500 0.018
Ti 1b 0.082 0.500 0.514
Ti 1a 0.056 0.000 0.462
Ti 1a 0.009 0.000 0.366
Ti 1b 0.983 0.500 0.314
Ti 1b 0.936 0.500 0.217
Ti 1a 0.911 0.000 0.166
Ti 1a 0.864 0.000 0.069
Ti 1a 0.339 0.000 0.018
Ti 1a 0.581 0.000 0.513
Ti 1b 0.556 0.500 0.462
Ti 1b 0.509 0.500 0.366
Ti 1a 0.483 0.000 0.314
Ti 1a 0.436 0.000 0.217
Ti 1b 0.411 0.500 0.166
Ti 1b 0.364 0.500 0.070
Zn 1b 0.315 0.500 0.969
Zn 1a 0.106 0.000 0.562
Zn 1b 0.032 0.500 0.414
Zn 1a 0.960 0.000 0.266
Zn 1b 0.888 0.500 0.118
Zn 1a 0.719 0.000 0.781
Zn 1b 0.605 0.500 0.562
Zn 1a 0.532 0.000 0.414
Zn 1b 0.460 0.500 0.266
Zn 1a 0.388 0.000 0.118
Ba has 9 to 16 neighbours at 3.37–4.64 Å; Ti has 10 or 12 neighbours at 2.75–2.98 Å; Zn has 6 or 8 neighbours at 2.75–3.54 Å.

The lowest states of the two searches for Ba2Ti12Zn7, in the potential:
group  atoms  Å³/atom  meV/atom
Pm        42    20.21       0.0
P1        42    20.18       5.9
P1        42    20.18       7.9
Cm        42    20.17       8.2
Amm2      42    20.20       8.3
Amm2      42    20.20       8.8
P-1       42    19.93      46.1
P1        42    19.72      53.7
P1        42    19.81      55.3
P1        42    19.85      58.3
P1        42    19.91      62.1
P1        42    19.84      62.9

The lowest of them:
Pm; a 4.240, b 4.219, c 47.500, α 90.0, β 92.5, γ 90.0
Ba 1a 0.244 0.000 0.492
Ba 1a 0.173 0.000 0.350
Ba 1b 0.709 0.500 0.422
Ba 1b 0.783 0.500 0.563
Ti 1b 0.431 0.500 0.859
Ti 1b 0.951 0.500 0.898
Ti 1b 0.988 0.500 0.973
Ti 1b 0.508 0.500 0.013
Ti 1b 0.545 0.500 0.088
Ti 1b 0.064 0.500 0.128
Ti 1b 0.101 0.500 0.203
Ti 1b 0.621 0.500 0.244
Ti 1b 0.141 0.500 0.285
Ti 1b 0.837 0.500 0.669
Ti 1b 0.874 0.500 0.744
Ti 1b 0.394 0.500 0.784
Ti 1a 0.931 0.000 0.859
Ti 1a 0.451 0.000 0.898
Ti 1a 0.488 0.000 0.973
Ti 1a 0.008 0.000 0.013
Ti 1a 0.045 0.000 0.088
Ti 1a 0.564 0.000 0.128
Ti 1a 0.601 0.000 0.203
Ti 1a 0.121 0.000 0.243
Ti 1a 0.817 0.000 0.629
Ti 1a 0.336 0.000 0.668
Ti 1a 0.374 0.000 0.744
Ti 1a 0.894 0.000 0.784
Zn 1b 0.912 0.500 0.821
Zn 1b 0.469 0.500 0.936
Zn 1b 0.026 0.500 0.051
Zn 1b 0.583 0.500 0.166
Zn 1b 0.658 0.500 0.319
Zn 1b 0.317 0.500 0.630
Zn 1a 0.299 0.000 0.595
Zn 1b 0.355 0.500 0.706
Zn 1a 0.413 0.000 0.821
Zn 1a 0.969 0.000 0.936
Zn 1a 0.526 0.000 0.051
Zn 1a 0.083 0.000 0.166
Zn 1a 0.641 0.000 0.284
Zn 1a 0.855 0.000 0.706
Ba has 12 or 16 neighbours at 3.33–4.54 Å; Ti has 8 or 12 neighbours at 2.65–3.76 Å; Zn has 8 or 12 neighbours at 2.65–3.80 Å.

The lowest states of the two searches for Ti2Zn, in the potential:
group   atoms  Å³/atom  meV/atom
I4/mmm      3    16.32       0.0
I4/mmm      3    16.32       0.0
I4mm       27    16.28      15.1
I4mm       27    16.28      18.5
I4mm       27    16.28      19.9
I4mm        9    16.26      21.8
C2/m       24    16.30      21.9
C2/m        9    16.30      28.8
P4/mmm      6    16.23      32.7
C2/m       15    16.36      32.9
Cm         27    16.32      37.9
Cmcm        6    16.26      41.5

The lowest of them:
I4/mmm; a 3.029, b 3.029, c 10.677, α 90.0, β 90.0, γ 90.0
Ti 4e 0.000 0.000 0.837
Zn 2b 0.500 0.500 0.000
Ti has 12 neighbours at 2.76–3.03 Å; Zn has 8 neighbours at 2.76 Å.
